# Phonons of Pt in DFT: K8MnZn2Co2Cu2PtF24

Calculated with VASP (r²SCAN+rVV10) and phonopy.

## The displacements

| Run | Atom | Displacement (Å) | Energy above the undisplaced cell (meV) | Restoring force over displacement (eV/Å²) | Electronic steps |
| --- | --- | --- | --- | --- | --- |
| 1 | Pt 1 | 0.0000 0.0141 0.0141 | 2.36 | 11.790 | 13 |
| 2 | Pt 1 | 0.0000 −0.0141 −0.0141 | 2.35 | 11.850 | 17 |

## The run that the report quotes

```
DAV:  11    -0.137883741266E+04   -0.25389E-03   -0.18916E-03 10844   0.157E-01    0.159E-01
DAV:  12    -0.137883743588E+04   -0.23221E-04   -0.48411E-04 11368   0.101E-01    0.130E-01
DAV:  13    -0.137883737420E+04    0.61681E-04   -0.21238E-04 11580   0.718E-02    0.779E-02
DAV:  14    -0.137883737665E+04   -0.24506E-05   -0.68828E-05 11124   0.357E-02    0.528E-02
DAV:  15    -0.137883737613E+04    0.52694E-06   -0.16896E-05 10696   0.199E-02    0.295E-02
DAV:  16    -0.137883738049E+04   -0.43697E-05   -0.48000E-06  8524   0.776E-03    0.121E-02
DAV:  17    -0.137883738073E+04   -0.23510E-06   -0.23839E-06  5516   0.822E-03
   1 F= -.13788374E+04 E0= -.13787040E+04  d E =-.266855E+00
```

```
  FREE ENERGIE OF THE ION-ELECTRON SYSTEM (eV)
  ---------------------------------------------------
  free  energy   TOTEN  =     -1378.83738073 eV

  energy  without entropy=    -1378.57052568  energy(sigma->0) =    -1378.70395321
 POSITION                                       TOTAL-FORCE (eV/Angst)
 -----------------------------------------------------------------------------------
      1.96433      1.95019      1.95019        -0.000000      0.167581      0.167581
      1.96433      3.92866      3.92866        -0.000000     -0.045272     -0.045272
      1.96433      5.89299      5.89299        -0.000000     -0.048953     -0.048953
      3.92866      1.96433      3.92866        -0.025054      0.004414     -0.022014
      3.92866      3.92866      5.89299        -0.000291     -0.001581     -0.000538
      3.92866      5.89299      7.85732         0.025402     -0.021620      0.004592
      5.89299      1.96433      5.89299        -0.025402      0.004592     -0.021620
      5.89299      3.92866      7.85732         0.025054     -0.022014      0.004414
      5.89299      5.89299      9.82165         0.000291     -0.000538     -0.001581
      3.92866      3.92866      1.96433        -0.025054     -0.022014      0.004414
      3.92866      5.89299      3.92866        -0.000291     -0.000538     -0.001581
      3.92866      7.85732      5.89299         0.025402      0.004592     -0.021620
      5.89299      3.92866      3.92866        -0.000050     -0.001111     -0.001111
      5.89299      5.89299      5.89299         0.001088      0.000100      0.000100
      5.89299      7.85732      7.85732         0.000206      0.001310      0.001310
      7.85732      3.92866      5.89299        -0.000000      0.002805      0.003964
      7.85732      5.89299      7.85732        -0.000000     -0.004496      0.001072
      7.85732      7.85732      9.82165        -0.000000      0.001610     -0.005413
      5.89299      5.89299      1.96433        -0.025402     -0.021620      0.004592
      5.89299      7.85732      3.92866         0.025054      0.004414     -0.022014
      5.89299      9.82165      5.89299         0.000291     -0.001581     -0.000538
      7.85732      5.89299      3.92866        -0.000000      0.003964      0.002805
      7.85732      7.85732      5.89299        -0.000000      0.001072     -0.004496
      7.85732      9.82165      7.85732        -0.000000     -0.005413      0.001610
      9.82165      5.89299      5.89299        -0.001088      0.000100      0.000100
      9.82165      7.85732      7.85732        -0.000206      0.001310      0.001310
      9.82165      9.82165      9.82165         0.000050     -0.001111     -0.001111
 -----------------------------------------------------------------------------------
    total drift:                               -0.000000      0.000141      0.000141
```

## Frequencies at the wave vectors that the supercell holds, in THz

(0.333, 0.333, 0.333): 2.20 2.20 5.00

(0.000, −0.333, −0.333): 3.11 3.11 5.02

(0.333, −0.333, −0.333): 3.13 4.66 4.79
